# A search for the first reaction for S1: Ba2AuF7

Its self-consistent runs, the preliminary ones and those for corrections included. Energies and band edges depend on the cutoff and k-points, and different programs and functionals share no zero
| Program | Functional | Cutoff (eV) | Cell | Å³/atom | k-points | Energy (eV) | Pressure (GPa) | Largest force (eV/Å) |
| --- | --- | --- | --- | --- | --- | --- | --- | --- |
| VASP | r2scan+rvv10 (spin) | 500 | Ba1F2 | 19.762 | 10 | −45.63153 |  | 0.0000 |
| VASP | r2scan+rvv10 | 600 | Ba1F2 | 19.520 | 8 | −45.62520 | 0.014 | 0.0000 |
| VASP | r2scan+rvv10 | 600 | Ba1F2 | 19.520 | 20 | −45.62528 | −0.003 | 0.0000 |
| VASP | r2scan+rvv10 (spin) | 500 | Ba2Au4F16 | 16.713 | 6 | −343.55286 |  | 0.1483 |
| VASP | r2scan+rvv10 | 600 | Ba2Au4F16 | 15.686 | 6 | −343.65658 | 0.003 | 0.0116 |
| VASP | r2scan+rvv10 | 600 | Ba2Au4F16 | 15.686 | 14 | −343.65633 | −0.092 | 0.0125 |
| VASP | r2scan+rvv10 | 600 | F1H1 | 975.000 | 1 | −9.02222 | 0.001 | 0.0006 |
| VASP | r2scan+rvv10 | 600 | F1H1 | 975.000 | 1 | −9.02222 | 0.001 | 0.0008 |
| VASP | r2scan+rvv10 (spin) | 500 | F2H2 | 8.729 | 34 | −19.13009 |  | 0.0816 |
| VASP | r2scan+rvv10 | 600 | F2H2 | 8.233 | 24 | −19.13858 | 0.002 | 0.0064 |
| VASP | r2scan+rvv10 | 600 | F2H2 | 8.233 | 111 | −19.13857 | −0.187 | 0.0071 |
| VASP | r2scan+rvv10 (spin) | 500 | H2F2 | 8.639 | 32 | −18.93168 |  | 0.0979 |
| VASP | r2scan+rvv10 | 600 | H2F2 | 8.306 | 26 | −18.95907 | −0.051 | 0.0144 |
| VASP | r2scan+rvv10 | 600 | H2F2 | 8.297 | 26 | −18.95912 | −0.020 | 0.0029 |
| VASP | r2scan+rvv10 | 600 | H2F2 | 8.297 | 117 | −18.95915 | −0.187 | 0.0029 |
| VASP | r2scan+rvv10 (spin) | 500 | H2F2 | 9.054 | 32 | −18.94244 |  | 0.0655 |
| VASP | r2scan+rvv10 | 600 | H2F2 | 8.271 | 26 | −18.95909 | 0.004 | 0.0004 |
| VASP | r2scan+rvv10 | 600 | H2F2 | 8.287 | 26 | −18.95884 | −0.005 | 0.0007 |
| VASP | r2scan+rvv10 | 600 | H2F2 | 8.287 | 117 | −18.95887 | −0.186 | 0.0006 |
| VASP | r2scan+rvv10 (spin) | 500 | F6H2Ba2 | 14.082 | 14 | −111.13990 |  | 0.0955 |
| VASP | r2scan+rvv10 | 600 | F6H2Ba2 | 13.691 | 11 | −111.13955 | 0.006 | 0.0083 |
| VASP | r2scan+rvv10 | 600 | F6H2Ba2 | 13.691 | 48 | −111.13933 | 0.042 | 0.0082 |
| VASP | r2scan+rvv10 (spin) | 500 | Ba4F8 | 17.914 | 10 | −182.44329 |  | 0.0223 |
| VASP | r2scan+rvv10 | 600 | Ba4F8 | 17.558 | 8 | −182.44201 | 0.010 | 0.0231 |
| VASP | r2scan+rvv10 | 600 | Ba4F8 | 17.558 | 28 | −182.44258 | −0.004 | 0.0231 |
